# More states and competing phases in DFT: LiScAlPbBr9

DFT here is VASP in r²SCAN+rVV10.

S13, as DFT relaxed it:
P1; a 6.894, b 14.532, c 16.519, α 82.5, β 79.5, γ 87.1
Li 0.287 0.328 0.503
Li 0.594 0.993 0.999
Li 0.890 0.001 0.373
Li 0.598 0.505 0.986
Sc 0.148 0.081 0.890
Sc 0.045 0.413 0.095
Sc 0.143 0.585 0.882
Sc 0.043 0.910 0.102
Al 0.445 0.106 0.381
Al 0.743 0.399 0.607
Al 0.401 0.599 0.387
Al 0.767 0.900 0.606
Pb 0.508 0.338 0.215
Pb 0.686 0.154 0.766
Pb 0.518 0.820 0.232
Pb 0.681 0.665 0.755
Br 0.297 0.145 0.266
Br 0.098 0.075 0.740
Br 0.094 0.417 0.246
Br 0.487 0.983 0.854
Br 0.225 0.072 0.048
Br 0.229 0.148 0.494
Br 0.500 0.440 0.388
Br 0.793 0.160 0.931
Br 0.743 0.179 0.365
Br 0.313 0.238 0.857
Br 0.880 0.254 0.130
Br 0.465 0.306 0.626
Br 0.399 0.331 0.055
Br 0.641 0.551 0.602
Br 0.942 0.375 0.483
Br 0.964 0.420 0.941
Br 0.704 0.003 0.143
Br 0.904 0.344 0.716
Br 0.280 0.645 0.265
Br 0.089 0.576 0.734
Br 0.091 0.914 0.257
Br 0.484 0.489 0.846
Br 0.223 0.576 0.040
Br 0.172 0.618 0.500
Br 0.526 0.948 0.394
Br 0.790 0.665 0.924
Br 0.682 0.684 0.376
Br 0.309 0.743 0.849
Br 0.880 0.750 0.138
Br 0.508 0.805 0.610
Br 0.395 0.828 0.066
Br 0.662 0.054 0.604
Br 0.006 0.891 0.489
Br 0.967 0.916 0.948
Br 0.703 0.509 0.134
Br 0.912 0.847 0.720
Li has 4 or 6 Br at 2.51–2.93 Å; Sc has 6 Br at 2.56–2.74 Å; Al has 4 Br at 2.25–2.37 Å; Pb has 6 or 7 Br at 2.89–3.49 Å.

The relaxation of S13 on the coarser k-mesh, printed by the script:
step   energy/eV  volume/Å³  force/(eV/Å)  pressure/GPa  cycles
   1  -867.58361   1592.124        0.1842         0.592      10
   2  -867.59149   1624.172        0.1829         0.332       9
   3  -867.63252   1612.727        0.0151         0.007      10

VASP's OSZICAR for S13, on the final 4×2×2 k-mesh:
       N       E                     dE             d eps       ncg     rms          rms(c)
DAV:   1    -0.867912637574E+03   -0.86791E+03   -0.85109E+00  8539   0.137E+01    0.410E+00
DAV:   2    -0.867625284371E+03    0.28735E+00   -0.92845E-01  9784   0.588E+00    0.250E+00
DAV:   3    -0.867637054832E+03   -0.11770E-01   -0.24136E-01  9804   0.165E+00    0.184E+00
DAV:   4    -0.867642852546E+03   -0.57977E-02   -0.50158E-02 10592   0.122E+00    0.354E-01
DAV:   5    -0.867639907566E+03    0.29450E-02   -0.15623E-02  9362   0.646E-01    0.203E-01
DAV:   6    -0.867639848307E+03    0.59258E-04   -0.25647E-03 10752   0.188E-01    0.149E-01
DAV:   7    -0.867639740289E+03    0.10802E-03   -0.40892E-04  9291   0.889E-02    0.368E-02
DAV:   8    -0.867639754538E+03   -0.14249E-04   -0.14942E-04  8520   0.406E-02
   1 F= -.86763975E+03 E0= -.86763975E+03  d E =-.150765E-11

S17, as DFT relaxed it:
P1; a 6.878, b 7.217, c 16.893, α 81.9, β 78.5, γ 86.6
Li 0.535 0.490 0.511
Li 0.589 0.097 0.991
Sc 0.147 0.265 0.884
Sc 0.037 0.924 0.095
Al 0.421 0.283 0.373
Al 0.769 0.891 0.596
Pb 0.493 0.772 0.218
Pb 0.689 0.422 0.763
Br 0.271 0.395 0.264
Br 0.101 0.248 0.737
Br 0.082 0.941 0.242
Br 0.492 0.072 0.848
Br 0.218 0.254 0.037
Br 0.221 0.339 0.495
Br 0.514 0.971 0.377
Br 0.790 0.433 0.923
Br 0.702 0.459 0.364
Br 0.309 0.586 0.847
Br 0.872 0.605 0.132
Br 0.678 0.208 0.602
Br 0.394 0.760 0.056
Br 0.476 0.725 0.615
Br 0.971 0.842 0.478
Br 0.964 0.938 0.942
Br 0.692 0.119 0.131
Br 0.912 0.793 0.709
Li has 4 or 6 Br at 2.56–2.84 Å; Sc has 6 Br at 2.57–2.72 Å; Al has 4 Br at 2.25–2.35 Å; Pb has 6 Br at 2.92–3.33 Å.

The relaxation of S17 on the coarser k-mesh, printed by the script:
step   energy/eV  volume/Å³  force/(eV/Å)  pressure/GPa  cycles
   1  -433.76319    802.437        0.1631         0.582      11
   2  -433.76762    818.591        0.1631         0.315       9
   3  -433.78785     813.12        0.0139         0.007      10

VASP's OSZICAR for S17, on the final 4×3×2 k-mesh:
       N       E                     dE             d eps       ncg     rms          rms(c)
DAV:   1    -0.433922357785E+03   -0.43392E+03   -0.42049E+00  4924   0.115E+01    0.286E+00
DAV:   2    -0.433779944821E+03    0.14241E+00   -0.49012E-01  5832   0.578E+00    0.179E+00
DAV:   3    -0.433786528894E+03   -0.65841E-02   -0.11307E-01  5583   0.155E+00    0.117E+00
DAV:   4    -0.433789221294E+03   -0.26924E-02   -0.19307E-02  6592   0.102E+00    0.157E-01
DAV:   5    -0.433788413970E+03    0.80732E-03   -0.46825E-03  5602   0.478E-01    0.131E-01
DAV:   6    -0.433788343362E+03    0.70607E-04   -0.81094E-04  5768   0.147E-01    0.751E-02
DAV:   7    -0.433788359660E+03   -0.16298E-04   -0.16253E-04  5626   0.641E-02    0.249E-02
DAV:   8    -0.433788374329E+03   -0.14669E-04   -0.11072E-05  3168   0.361E-02    0.101E-02
DAV:   9    -0.433788380899E+03   -0.65696E-05   -0.60108E-06  2680   0.325E-02
   1 F= -.43378838E+03 E0= -.43378838E+03  d E =-.292323E-56

S22, as DFT relaxed it:
P1; a 9.819, b 10.961, c 15.523, α 106.8, β 91.2, γ 93.7
Li 0.645 0.947 0.439
Li 0.357 0.045 0.058
Li 0.640 0.940 0.926
Li 0.467 0.378 0.464
Sc 0.347 0.063 0.329
Sc 0.652 0.924 0.167
Sc 0.349 0.072 0.826
Sc 0.645 0.928 0.665
Al 0.243 0.490 0.143
Al 0.764 0.508 0.349
Al 0.233 0.492 0.649
Al 0.755 0.507 0.850
Pb 0.019 0.779 0.247
Pb 0.982 0.217 0.243
Pb 0.012 0.785 0.748
Pb 0.988 0.220 0.751
Br 0.522 0.145 0.218
Br 0.478 0.846 0.277
Br 0.486 0.839 0.029
Br 0.858 0.719 0.400
Br 0.520 0.157 0.464
Br 0.467 0.485 0.119
Br 0.766 0.711 0.129
Br 0.813 0.420 0.198
Br 0.178 0.955 0.412
Br 0.140 0.616 0.068
Br 0.822 0.038 0.081
Br 0.534 0.518 0.367
Br 0.144 0.278 0.095
Br 0.239 0.284 0.369
Br 0.186 0.572 0.294
Br 0.174 0.988 0.179
Br 0.855 0.380 0.426
Br 0.827 0.011 0.315
Br 0.529 0.150 0.724
Br 0.474 0.847 0.775
Br 0.485 0.842 0.528
Br 0.850 0.720 0.900
Br 0.517 0.152 0.967
Br 0.463 0.495 0.627
Br 0.766 0.714 0.629
Br 0.814 0.423 0.701
Br 0.181 0.962 0.918
Br 0.136 0.616 0.569
Br 0.821 0.037 0.578
Br 0.531 0.509 0.873
Br 0.145 0.281 0.598
Br 0.235 0.287 0.868
Br 0.185 0.579 0.799
Br 0.170 0.987 0.683
Br 0.862 0.384 0.927
Br 0.825 0.010 0.816
Li has 4 or 5 Br at 2.49–2.87 Å; Sc has 6 Br at 2.53–2.80 Å; Al has 4 Br at 2.24–2.36 Å; Pb has 7 Br at 2.93–3.22 Å.

The relaxation of S22 on the coarser k-mesh, printed by the script:
step   energy/eV  volume/Å³  force/(eV/Å)  pressure/GPa  cycles
   1   -867.5783   1572.311        0.1333         0.604      10
   2  -867.58945   1603.958        0.1298         0.315       9
   3  -867.63044   1594.435        0.0216         0.007      10

VASP's OSZICAR for S22, on the final 3×3×2 k-mesh:
       N       E                     dE             d eps       ncg     rms          rms(c)
DAV:   1    -0.867984408130E+03   -0.86798E+03   -0.85258E+00  7360   0.146E+01    0.404E+00
DAV:   2    -0.867665671304E+03    0.31874E+00   -0.12561E+00  8064   0.623E+00    0.249E+00
DAV:   3    -0.867660709353E+03    0.49620E-02   -0.23540E-01  8112   0.176E+00    0.186E+00
DAV:   4    -0.867659756292E+03    0.95306E-03   -0.10351E-01  8712   0.128E+00    0.337E-01
DAV:   5    -0.867658829989E+03    0.92630E-03   -0.42018E-02  8032   0.697E-01    0.280E-01
DAV:   6    -0.867658370689E+03    0.45930E-03   -0.50041E-03  8768   0.244E-01    0.228E-01
DAV:   7    -0.867657835316E+03    0.53537E-03   -0.12155E-03  7592   0.147E-01    0.706E-02
DAV:   8    -0.867657734524E+03    0.10079E-03   -0.56113E-04  7728   0.712E-02    0.291E-02
DAV:   9    -0.867657738908E+03   -0.43839E-05   -0.13172E-04  7224   0.426E-02
   1 F= -.86765774E+03 E0= -.86765774E+03  d E =-.349962E-19

S23, as DFT relaxed it:
P1; a 7.778, b 9.782, c 21.111, α 86.0, β 86.3, γ 89.7
Li 0.846 0.550 0.579
Li 0.519 0.389 0.867
Li 0.384 0.453 0.082
Li 0.014 0.382 0.367
Sc 0.988 0.380 0.856
Sc 0.242 0.683 0.927
Sc 0.487 0.376 0.356
Sc 0.743 0.678 0.424
Al 0.559 0.262 0.648
Al 0.162 0.792 0.638
Al 0.062 0.265 0.149
Al 0.663 0.786 0.137
Pb 0.001 0.034 0.996
Pb 0.225 0.008 0.787
Pb 0.498 0.039 0.499
Pb 0.721 0.002 0.287
Br 0.252 0.552 0.817
Br 0.999 0.497 0.968
Br 0.483 0.519 0.969
Br 0.172 0.875 0.532
Br 0.761 0.540 0.813
Br 0.586 0.494 0.653
Br 0.486 0.849 0.388
Br 0.421 0.840 0.680
Br 0.758 0.204 0.912
Br 0.780 0.178 0.583
Br 0.468 0.852 0.872
Br 0.111 0.561 0.641
Br 0.562 0.169 0.752
Br 0.025 0.259 0.751
Br 0.304 0.207 0.604
Br 0.247 0.201 0.898
Br 0.946 0.892 0.699
Br 0.984 0.852 0.887
Br 0.977 0.512 0.470
Br 0.497 0.494 0.467
Br 0.716 0.787 0.535
Br 0.670 0.877 0.032
Br 0.257 0.534 0.314
Br 0.109 0.496 0.149
Br 0.212 0.794 0.036
Br 0.920 0.838 0.181
Br 0.259 0.198 0.413
Br 0.292 0.182 0.087
Br 0.969 0.848 0.370
Br 0.630 0.553 0.140
Br 0.058 0.172 0.253
Br 0.522 0.254 0.251
Br 0.812 0.208 0.104
Br 0.745 0.197 0.398
Br 0.444 0.880 0.200
Br 0.751 0.547 0.316
Li has 4 or 5 Br at 2.49–2.82 Å; Sc has 6 Br at 2.52–2.81 Å; Al has 4 Br at 2.29–2.33 Å; Pb has 7 Br at 2.96–3.44 Å.

The relaxation of S23 on the coarser k-mesh, printed by the script:
step   energy/eV  volume/Å³  force/(eV/Å)  pressure/GPa  cycles
   1  -867.55188   1576.242        0.1507         0.599      11
   2  -867.56383   1607.966        0.1493          0.31       9
   3  -867.60469   1598.896        0.0351         0.006      11

VASP's OSZICAR for S23, on the final 3×3×1 k-mesh:
       N       E                     dE             d eps       ncg     rms          rms(c)
DAV:   1    -0.868065361204E+03   -0.86807E+03   -0.84435E+00  3744   0.149E+01    0.438E+00
DAV:   2    -0.867629191973E+03    0.43617E+00   -0.11686E+00  4020   0.628E+00    0.252E+00
DAV:   3    -0.867633137585E+03   -0.39456E-02   -0.28774E-01  4068   0.168E+00    0.162E+00
DAV:   4    -0.867637438903E+03   -0.43013E-02   -0.99364E-02  4668   0.149E+00    0.388E-01
DAV:   5    -0.867632758790E+03    0.46801E-02   -0.40183E-02  3960   0.917E-01    0.259E-01
DAV:   6    -0.867632473079E+03    0.28571E-03   -0.51295E-03  4116   0.259E-01    0.235E-01
DAV:   7    -0.867631662704E+03    0.81037E-03   -0.11726E-03  3876   0.173E-01    0.856E-02
DAV:   8    -0.867631636806E+03    0.25898E-04   -0.10651E-03  4080   0.854E-02    0.390E-02
DAV:   9    -0.867631651188E+03   -0.14382E-04   -0.16885E-04  3672   0.470E-02    0.346E-02
DAV:  10    -0.867631639270E+03    0.11918E-04   -0.44250E-05  2400   0.312E-02
   1 F= -.86763164E+03 E0= -.86763164E+03  d E =-.268754E-31

S24, as DFT relaxed it:
P1; a 9.782, b 10.982, c 15.531, α 106.9, β 90.4, γ 93.6
Li 0.648 0.954 0.443
Li 0.362 0.049 0.062
Li 0.647 0.943 0.930
Li 0.580 0.386 0.488
Sc 0.343 0.068 0.332
Sc 0.653 0.925 0.170
Sc 0.357 0.074 0.829
Sc 0.656 0.931 0.667
Al 0.246 0.491 0.149
Al 0.757 0.512 0.351
Al 0.248 0.492 0.651
Al 0.764 0.509 0.855
Pb 0.020 0.780 0.250
Pb 0.988 0.215 0.246
Pb 0.024 0.785 0.751
Pb 0.998 0.219 0.753
Br 0.521 0.147 0.222
Br 0.477 0.849 0.280
Br 0.489 0.841 0.032
Br 0.848 0.722 0.400
Br 0.513 0.157 0.469
Br 0.472 0.486 0.129
Br 0.768 0.713 0.132
Br 0.813 0.421 0.203
Br 0.174 0.955 0.415
Br 0.147 0.617 0.073
Br 0.824 0.038 0.082
Br 0.527 0.508 0.377
Br 0.148 0.280 0.098
Br 0.230 0.284 0.370
Br 0.182 0.574 0.299
Br 0.174 0.989 0.181
Br 0.848 0.391 0.435
Br 0.825 0.013 0.318
Br 0.539 0.153 0.728
Br 0.484 0.850 0.779
Br 0.495 0.843 0.533
Br 0.857 0.722 0.903
Br 0.522 0.155 0.970
Br 0.482 0.500 0.637
Br 0.780 0.717 0.631
Br 0.825 0.425 0.705
Br 0.187 0.964 0.921
Br 0.151 0.614 0.572
Br 0.830 0.041 0.580
Br 0.538 0.510 0.880
Br 0.163 0.281 0.602
Br 0.242 0.288 0.872
Br 0.195 0.579 0.801
Br 0.182 0.988 0.686
Br 0.872 0.386 0.930
Br 0.834 0.011 0.818
Li has 4 or 5 Br at 2.50–2.92 Å; Sc has 6 Br at 2.53–2.80 Å; Al has 4 Br at 2.24–2.36 Å; Pb has 7 Br at 2.92–3.37 Å.

The relaxation of S24 on the coarser k-mesh, printed by the script:
step   energy/eV  volume/Å³  force/(eV/Å)  pressure/GPa  cycles
   1  -867.56157    1570.68        0.1322         0.604      11
   2  -867.57286    1602.29        0.1265         0.308       9
   3  -867.61438   1592.373        0.0175         0.012      10

VASP's OSZICAR for S24, on the final 3×2×2 k-mesh:
       N       E                     dE             d eps       ncg     rms          rms(c)
DAV:   1    -0.867943631013E+03   -0.86794E+03   -0.85326E+00  5871   0.141E+01    0.413E+00
DAV:   2    -0.867651164710E+03    0.29247E+00   -0.12354E+00  6474   0.614E+00    0.254E+00
DAV:   3    -0.867645964283E+03    0.52004E-02   -0.23827E-01  6537   0.176E+00    0.164E+00
DAV:   4    -0.867646389067E+03   -0.42478E-03   -0.10176E-01  7086   0.128E+00    0.319E-01
DAV:   5    -0.867644976492E+03    0.14126E-02   -0.36926E-02  6420   0.726E-01    0.285E-01
DAV:   6    -0.867644662446E+03    0.31405E-03   -0.44612E-03  7032   0.243E-01    0.241E-01
DAV:   7    -0.867644087478E+03    0.57497E-03   -0.11139E-03  6393   0.162E-01    0.941E-02
DAV:   8    -0.867643983160E+03    0.10432E-03   -0.75142E-04  6348   0.719E-02    0.400E-02
DAV:   9    -0.867643986418E+03   -0.32586E-05   -0.21719E-04  5853   0.461E-02    0.328E-02
DAV:  10    -0.867643983683E+03    0.27356E-05   -0.11803E-04  5223   0.274E-02
   1 F= -.86764398E+03 E0= -.86764398E+03  d E =-.489169-123

S26, as DFT relaxed it:
P1; a 7.773, b 9.822, c 10.989, α 93.9, β 106.9, γ 91.1
Li 0.557 0.558 0.847
Li 0.606 0.393 0.274
Sc 0.141 0.388 0.292
Sc 0.818 0.687 0.155
Al 0.776 0.269 0.709
Al 0.184 0.803 0.728
Pb 0.986 0.049 0.006
Pb 0.974 0.016 0.430
Br 0.919 0.558 0.373
Br 0.021 0.506 0.071
Br 0.538 0.518 0.065
Br 0.283 0.891 0.940
Br 0.415 0.547 0.377
Br 0.742 0.499 0.699
Br 0.733 0.794 0.933
Br 0.339 0.900 0.604
Br 0.311 0.211 0.180
Br 0.620 0.183 0.839
Br 0.644 0.856 0.262
Br 0.229 0.572 0.725
Br 0.669 0.174 0.500
Br 0.210 0.269 0.504
Br 0.075 0.218 0.797
Br 0.839 0.208 0.208
Br 0.883 0.848 0.643
Br 0.110 0.861 0.229
Li has 4 or 5 Br at 2.50–2.80 Å; Sc has 6 Br at 2.52–2.80 Å; Al has 4 Br at 2.29–2.33 Å; Pb has 7 Br at 2.98–3.27 Å.

The relaxation of S26 on the coarser k-mesh, printed by the script:
step   energy/eV  volume/Å³  force/(eV/Å)  pressure/GPa  cycles
   1   -433.7819    789.145        0.1277         0.597      11
   2  -433.78725    805.029        0.1248         0.306      10
   3  -433.80723    800.271         0.012         0.005      11

VASP's OSZICAR for S26, on the final 3×3×2 k-mesh:
       N       E                     dE             d eps       ncg     rms          rms(c)
DAV:   1    -0.433973847028E+03   -0.43397E+03   -0.41543E+00  3752   0.121E+01    0.286E+00
DAV:   2    -0.433817268335E+03    0.15658E+00   -0.56968E-01  4192   0.588E+00    0.177E+00
DAV:   3    -0.433819363447E+03   -0.20951E-02   -0.11200E-01  4064   0.157E+00    0.126E+00
DAV:   4    -0.433820318138E+03   -0.95469E-03   -0.33450E-02  4728   0.106E+00    0.192E-01
DAV:   5    -0.433819901504E+03    0.41663E-03   -0.11234E-02  4008   0.521E-01    0.158E-01
DAV:   6    -0.433819704304E+03    0.19720E-03   -0.12794E-03  4176   0.182E-01    0.110E-01
DAV:   7    -0.433819624119E+03    0.80186E-04   -0.32076E-04  4032   0.993E-02    0.326E-02
DAV:   8    -0.433819626341E+03   -0.22226E-05   -0.10239E-04  4016   0.438E-02    0.131E-02
DAV:   9    -0.433819634739E+03   -0.83974E-05   -0.13352E-05  2200   0.253E-02    0.738E-03
DAV:  10    -0.433819634069E+03    0.66973E-06   -0.65134E-06  2032   0.280E-02
   1 F= -.43381963E+03 E0= -.43381963E+03  d E =-.831937E-38

ScAlPbBr8, as DFT relaxed it:
P21/m; a 8.146, b 7.711, c 11.553, α 90.0, β 101.7, γ 90.0
Sc 2a 0.000 0.000 0.000
Al 2e 0.594 0.250 0.345
Pb 2e 0.304 0.750 0.305
Br 4f 0.427 0.994 0.772
Br 4f 0.046 0.489 0.230
Br 2e 0.608 0.750 0.539
Br 2e 0.235 0.750 0.015
Br 2e 0.852 0.250 0.476
Br 2e 0.775 0.750 0.996
Sc has 6 Br at 2.61–2.70 Å; Al has 4 Br at 2.31–2.33 Å; Pb has 7 Br at 2.91–3.28 Å.

The relaxation of ScAlPbBr8 on the coarser k-mesh, printed by the script:
step   energy/eV  volume/Å³  force/(eV/Å)  pressure/GPa  cycles
   1  -392.73495    697.411        0.1913         0.674      10
   2  -392.74656    711.438        0.1886         0.373      10
   3  -392.76425    710.668        0.0109         0.017      10

VASP's OSZICAR for ScAlPbBr8, on the final 3×3×2 k-mesh:
       N       E                     dE             d eps       ncg     rms          rms(c)
DAV:   1    -0.392964128271E+03   -0.39296E+03   -0.34503E+00  3240   0.116E+01    0.232E+00
DAV:   2    -0.392809706860E+03    0.15442E+00   -0.46493E-01  3848   0.564E+00    0.149E+00
DAV:   3    -0.392813418464E+03   -0.37116E-02   -0.97497E-02  3740   0.148E+00    0.119E+00
DAV:   4    -0.392814650805E+03   -0.12323E-02   -0.20979E-02  4272   0.950E-01    0.159E-01
DAV:   5    -0.392814054562E+03    0.59624E-03   -0.66059E-03  3592   0.467E-01    0.140E-01
DAV:   6    -0.392813978640E+03    0.75922E-04   -0.84796E-04  3848   0.153E-01    0.897E-02
DAV:   7    -0.392813976163E+03    0.24774E-05   -0.16676E-04  3736   0.752E-02    0.239E-02
DAV:   8    -0.392813973813E+03    0.23496E-05   -0.20996E-05  2608   0.331E-02
   1 F= -.39281397E+03 E0= -.39281397E+03  d E =-.433726E-20

LiScPbBr6, as DFT relaxed it:
P-31c; a 7.041, b 7.041, c 12.393, α 90.0, β 90.0, γ 120.0
Li 2a 0.000 0.000 0.250
Sc 2c 0.667 0.333 0.750
Pb 2d 0.333 0.667 0.750
Br 12i 0.654 0.693 0.375
Li has 6 Br at 2.78 Å; Sc has 6 Br at 2.66 Å; Pb has 6 Br at 3.01 Å.

The relaxation of LiScPbBr6 on the coarser k-mesh, printed by the script:
step   energy/eV  volume/Å³  force/(eV/Å)  pressure/GPa  cycles
   1  -331.89946    523.569        0.0932         0.612       9
   2  -331.90657    534.102        0.0892         0.273       9
   3  -331.91397    532.014        0.0021         0.014      10

VASP's OSZICAR for LiScPbBr6, on the final 4×4×2 k-mesh:
       N       E                     dE             d eps       ncg     rms          rms(c)
DAV:   1    -0.331909114977E+03   -0.33191E+03   -0.31639E+00  2136   0.120E+01    0.198E+00
DAV:   2    -0.331915160209E+03   -0.60452E-02   -0.23125E-01  2616   0.393E+00    0.120E+00
DAV:   3    -0.331913428654E+03    0.17316E-02   -0.40915E-02  2448   0.133E+00    0.342E-01
DAV:   4    -0.331913972952E+03   -0.54430E-03   -0.60235E-03  2560   0.442E-01    0.870E-02
DAV:   5    -0.331913675596E+03    0.29736E-03   -0.11920E-03  2432   0.197E-01    0.294E-02
DAV:   6    -0.331913638198E+03    0.37398E-04   -0.22446E-04  2328   0.755E-02    0.917E-03
DAV:   7    -0.331913636720E+03    0.14778E-05   -0.76558E-06  1312   0.340E-02
   1 F= -.33191364E+03 E0= -.33191364E+03  d E =-.116792E-34

ScPbBr5, as DFT relaxed it:
P21/c; a 9.559, b 7.427, c 14.729, α 90.0, β 119.2, γ 90.0
Sc 4e 0.808 0.143 0.945
Pb 4e 0.574 0.261 0.621
Br 4e 0.103 0.328 0.601
Br 4e 0.273 0.057 0.933
Br 4e 0.489 0.909 0.207
Br 4e 0.876 0.191 0.317
Br 4e 0.720 0.435 0.008
Sc has 6 Br at 2.59–2.71 Å; Pb has 7 Br at 2.94–3.48 Å.

The relaxation of ScPbBr5 on the coarser k-mesh, printed by the script:
step   energy/eV  volume/Å³  force/(eV/Å)  pressure/GPa  cycles
   1  -581.25813    898.238        0.1712         0.718       8
   2  -581.26946     916.32        0.1681         0.394      12
   3  -581.30298    912.937        0.0182         0.014      10

VASP's OSZICAR for ScPbBr5, on the final 3×3×2 k-mesh:
       N       E                     dE             d eps       ncg     rms          rms(c)
DAV:   1    -0.581294927924E+03   -0.58129E+03   -0.49852E+00  3264   0.105E+01    0.107E+00
DAV:   2    -0.581304969902E+03   -0.10042E-01   -0.40198E-01  4184   0.411E+00    0.632E-01
DAV:   3    -0.581307888188E+03   -0.29183E-02   -0.55644E-02  4404   0.115E+00    0.340E-01
DAV:   4    -0.581309885125E+03   -0.19969E-02   -0.10088E-02  4264   0.515E-01    0.118E-01
DAV:   5    -0.581310060221E+03   -0.17510E-03   -0.81465E-04  4210   0.234E-01    0.480E-02
DAV:   6    -0.581310064127E+03   -0.39057E-05   -0.34500E-04  3616   0.684E-02    0.138E-02
DAV:   7    -0.581310072165E+03   -0.80377E-05   -0.86937E-05  3420   0.401E-02    0.739E-03
DAV:   8    -0.581310072804E+03   -0.63944E-06   -0.56739E-06  2144   0.257E-02
   1 F= -.58131007E+03 E0= -.58131007E+03  d E =-.742017E-93

ScPb2Br7, as DFT relaxed it:
C2/m; a 13.299, b 4.062, c 12.025, α 90.0, β 107.7, γ 90.0
Sc 2a 0.000 0.000 0.000
Pb 4i 0.901 0.500 0.634
Br 4i 0.364 0.000 0.911
Br 4i 0.941 0.000 0.187
Br 2c 0.000 0.000 0.500
Br 4i 0.762 0.500 0.369
Sc has 6 Br at 2.59–2.72 Å; Pb has 8 Br at 2.96–3.51 Å.

The relaxation of ScPb2Br7 on the coarser k-mesh, printed by the script:
step   energy/eV  volume/Å³  force/(eV/Å)  pressure/GPa  cycles
   1  -230.14147    302.206        0.1183         0.947       9
   2  -230.15277     308.28        0.1159         0.517      10
   3  -230.16119     309.51        0.0067         0.024      10

VASP's OSZICAR for ScPb2Br7, on the final 6×4×2 k-mesh:
       N       E                     dE             d eps       ncg     rms          rms(c)
DAV:   1    -0.230452738400E+03   -0.23045E+03   -0.24734E+00  4820   0.166E+01    0.255E+00
DAV:   2    -0.230155591132E+03    0.29715E+00   -0.59028E-01  5004   0.118E+01    0.592E-01
DAV:   3    -0.230162187250E+03   -0.65961E-02   -0.88271E-02  4836   0.205E+00    0.313E-01
DAV:   4    -0.230162262698E+03   -0.75448E-04   -0.14180E-02  5052   0.126E+00    0.138E-01
DAV:   5    -0.230161792078E+03    0.47062E-03   -0.18648E-03  5098   0.449E-01    0.463E-02
DAV:   6    -0.230161836975E+03   -0.44898E-04   -0.31457E-04  5116   0.152E-01    0.168E-02
DAV:   7    -0.230161834284E+03    0.26911E-05   -0.40555E-05  4690   0.610E-02    0.372E-03
DAV:   8    -0.230161835707E+03   -0.14224E-05   -0.52229E-06  3183   0.155E-02
   1 F= -.23016184E+03 E0= -.23016184E+03  d E =-.369215E-26

LiAlPbBr6, as DFT relaxed it:
P1; a 7.380, b 7.604, c 10.827, α 108.5, β 100.8, γ 91.3
Li 0.330 0.224 0.941
Li 0.387 0.779 0.057
Al 0.646 0.698 0.394
Al 0.071 0.306 0.604
Pb 0.861 0.322 0.142
Pb 0.855 0.682 0.856
Br 0.078 0.212 0.380
Br 0.638 0.791 0.618
Br 0.944 0.717 0.359
Br 0.250 0.108 0.686
Br 0.597 0.499 0.980
Br 0.120 0.504 0.018
Br 0.467 0.896 0.312
Br 0.187 0.616 0.705
Br 0.594 0.990 0.973
Br 0.122 0.014 0.025
Br 0.529 0.388 0.293
Br 0.773 0.286 0.639
Li has 5 Br at 2.57–2.73 Å; Al has 4 Br at 2.30–2.33 Å; Pb has 7 Br at 3.01–3.17 Å.

The relaxation of LiAlPbBr6 on the coarser k-mesh, printed by the script:
step   energy/eV  volume/Å³  force/(eV/Å)  pressure/GPa  cycles
   1  -312.74056     555.09        0.1377         0.626       9
   2  -312.74925    566.257        0.1328         0.257      10
   3  -312.76284    564.439        0.0198         0.024       9
   4  -312.76368    563.634        0.0128         0.012       9

VASP's OSZICAR for LiAlPbBr6, on the final 3×3×3 k-mesh:
       N       E                     dE             d eps       ncg     rms          rms(c)
DAV:   1    -0.312771413742E+03   -0.31277E+03   -0.27272E+00  2752   0.984E+00    0.262E+00
DAV:   2    -0.312769608114E+03    0.18056E-02   -0.21180E-01  3960   0.271E+00    0.197E+00
DAV:   3    -0.312766096814E+03    0.35113E-02   -0.86105E-02  3064   0.138E+00    0.248E-01
DAV:   4    -0.312763912484E+03    0.21843E-02   -0.14976E-02  3920   0.596E-01    0.290E-01
DAV:   5    -0.312763645524E+03    0.26696E-03   -0.12981E-03  3096   0.130E-01    0.142E-01
DAV:   6    -0.312763617159E+03    0.28365E-04   -0.25981E-04  4104   0.806E-02    0.580E-02
DAV:   7    -0.312763627997E+03   -0.10838E-04   -0.38735E-05  3136   0.300E-02    0.153E-02
DAV:   8    -0.312763632964E+03   -0.49668E-05   -0.77928E-06  2112   0.193E-02
   1 F= -.31276363E+03 E0= -.31276363E+03  d E =-.121064-123

LiScAlBr7, as DFT relaxed it:
P-1; a 6.751, b 7.401, c 13.408, α 101.6, β 90.6, γ 115.1
Li 2i 0.674 0.750 0.878
Sc 2i 0.719 0.445 0.426
Al 2i 0.168 0.974 0.831
Br 2i 0.394 0.493 0.741
Br 2i 0.691 0.063 0.327
Br 2i 0.695 0.769 0.537
Br 2i 0.536 0.783 0.054
Br 2i 0.140 0.637 0.407
Br 2i 0.106 0.923 0.182
Br 2i 0.008 0.672 0.885
Li has 4 Br at 2.47–2.56 Å; Sc has 6 Br at 2.54–2.79 Å; Al has 4 Br at 2.30–2.35 Å.

The relaxation of LiScAlBr7 on the coarser k-mesh, printed by the script:
step   energy/eV  volume/Å³  force/(eV/Å)  pressure/GPa  cycles
   1   -263.9925    583.816        0.1445         0.527      14
   2   -263.9947    595.561          0.14         0.245      12
   3  -264.00604    590.846        0.0107        -0.003      11

VASP's OSZICAR for LiScAlBr7, on the final 4×4×2 k-mesh:
       N       E                     dE             d eps       ncg     rms          rms(c)
DAV:   1    -0.264302351986E+03   -0.26430E+03   -0.34322E+00  5512   0.141E+01    0.316E+00
DAV:   2    -0.263992957388E+03    0.30939E+00   -0.64015E-01  6112   0.718E+00    0.174E+00
DAV:   3    -0.264004700710E+03   -0.11743E-01   -0.13340E-01  6272   0.161E+00    0.134E+00
DAV:   4    -0.264012383614E+03   -0.76829E-02   -0.41752E-02  6544   0.155E+00    0.444E-01
DAV:   5    -0.264006386064E+03    0.59976E-02   -0.17486E-02  6360   0.115E+00    0.108E-01
DAV:   6    -0.264006568078E+03   -0.18201E-03   -0.21396E-03  5392   0.166E-01    0.103E-01
DAV:   7    -0.264006474250E+03    0.93829E-04   -0.62202E-04  6160   0.258E-01    0.627E-02
DAV:   8    -0.264006537572E+03   -0.63322E-04   -0.40599E-04  5072   0.685E-02    0.578E-02
DAV:   9    -0.264006548305E+03   -0.10733E-04   -0.31245E-05  4472   0.357E-02    0.492E-02
DAV:  10    -0.264006498802E+03    0.49503E-04   -0.10045E-04  5736   0.897E-02    0.938E-03
DAV:  11    -0.264006504037E+03   -0.52351E-05   -0.39105E-05  5208   0.289E-02
   1 F= -.26400650E+03 E0= -.26400650E+03  d E =-.225940E-40

Al2PbBr8, as DFT relaxed it:
P-1; a 7.355, b 9.680, c 9.945, α 87.3, β 89.9, γ 90.0
Al 2i 0.744 0.999 0.823
Al 2i 0.256 0.498 0.323
Pb 2i 0.154 0.250 0.750
Br 2i 0.491 0.460 0.809
Br 2i 0.330 0.193 0.041
Br 2i 0.830 0.184 0.948
Br 2i 0.002 0.458 0.191
Br 2i 0.002 0.042 0.309
Br 2i 0.169 0.684 0.447
Br 2i 0.492 0.040 0.691
Br 2i 0.670 0.693 0.541
Al has 4 Br at 2.30–2.33 Å; Pb has 8 Br at 3.13–3.28 Å.

The relaxation of Al2PbBr8 on the coarser k-mesh, printed by the script:
step   energy/eV  volume/Å³  force/(eV/Å)  pressure/GPa  cycles
   1  -373.71215    694.581        0.1296         0.673       8
   2  -373.72322     708.55        0.1231         0.374       9
   3  -373.73954    707.313        0.0128         0.033       9

VASP's OSZICAR for Al2PbBr8, on the final 3×3×3 k-mesh:
       N       E                     dE             d eps       ncg     rms          rms(c)
DAV:   1    -0.373797920191E+03   -0.37380E+03   -0.33062E+00  3208   0.890E+00    0.258E+00
DAV:   2    -0.373766996392E+03    0.30924E-01   -0.32915E-01  4896   0.254E+00    0.207E+00
DAV:   3    -0.373762226919E+03    0.47695E-02   -0.15798E-01  4360   0.128E+00    0.807E-01
DAV:   4    -0.373757569219E+03    0.46577E-02   -0.25746E-02  4088   0.492E-01    0.473E-01
DAV:   5    -0.373758162035E+03   -0.59282E-03   -0.24209E-03  4292   0.180E-01    0.230E-01
DAV:   6    -0.373757951963E+03    0.21007E-03   -0.33002E-04  4048   0.938E-02    0.976E-02
DAV:   7    -0.373758016105E+03   -0.64141E-04   -0.42353E-05  3988   0.218E-02    0.632E-03
DAV:   8    -0.373758009621E+03    0.64839E-05   -0.25200E-06  2048   0.103E-02
   1 F= -.37375801E+03 E0= -.37375801E+03  d E =-.330622-114

AlPbBr5, as DFT relaxed it:
Cc; a 10.116, b 16.771, c 6.057, α 90.0, β 119.3, γ 90.0
Al 4a 0.500 0.148 0.680
Pb 4a 0.495 0.392 0.674
Br 4a 0.004 0.070 0.668
Br 4a 0.365 0.230 0.804
Br 4a 0.333 0.069 0.346
Br 4a 0.140 0.273 0.063
Br 4a 0.162 0.433 0.515
Al has 4 Br at 2.29–2.32 Å; Pb has 7 Br at 2.99–3.35 Å.

The relaxation of AlPbBr5 on the coarser k-mesh, printed by the script:
step   energy/eV  volume/Å³  force/(eV/Å)  pressure/GPa  cycles
   1  -271.72302    442.985        0.1854         0.708      10
   2  -271.72401    451.903        0.1833         0.415      11
   3  -271.74727    448.421        0.0279         0.013       9
   4  -271.74883    448.008        0.0163          0.02       9

VASP's OSZICAR for AlPbBr5, on the final 4×3×3 k-mesh:
       N       E                     dE             d eps       ncg     rms          rms(c)
DAV:   1    -0.271756330344E+03   -0.27176E+03   -0.22095E+00  3816   0.105E+01    0.183E+00
DAV:   2    -0.271744679595E+03    0.11651E-01   -0.13193E-01  4448   0.211E+00    0.140E+00
DAV:   3    -0.271744836787E+03   -0.15719E-03   -0.51977E-02  3904   0.120E+00    0.691E-01
DAV:   4    -0.271744416401E+03    0.42039E-03   -0.50941E-03  4192   0.369E-01    0.978E-02
DAV:   5    -0.271744462358E+03   -0.45956E-04   -0.55696E-04  4216   0.110E-01    0.276E-02
DAV:   6    -0.271744480619E+03   -0.18262E-04   -0.56764E-05  4296   0.385E-02    0.132E-02
DAV:   7    -0.271744477339E+03    0.32798E-05   -0.57056E-06  2368   0.127E-02
   1 F= -.27174448E+03 E0= -.27174448E+03  d E =-.518612E-14

LiScBr4, as DFT relaxed it:
C2/c; a 12.508, b 7.724, c 6.629, α 90.0, β 90.0, γ 90.0
Li 4e 0.000 0.114 0.750
Sc 4e 0.000 0.640 0.750
Br 8f 0.122 0.131 0.089
Br 8f 0.880 0.383 0.919
Li has 6 Br at 2.65–2.80 Å; Sc has 6 Br at 2.57–2.73 Å.

The relaxation of LiScBr4 on the coarser k-mesh, printed by the script:
step   energy/eV  volume/Å³  force/(eV/Å)  pressure/GPa  cycles
   1  -162.41423    316.259           0.1         0.574      18
   2  -162.41601    322.622        0.1026         0.263       9
   3  -162.42209    320.531        0.0282         0.006      10
   4  -162.42153    319.612        0.0439        -0.001      11
   5  -162.42258    320.211        0.0025         0.012      12

VASP's OSZICAR for LiScBr4, on the final 4×4×4 k-mesh:
       N       E                     dE             d eps       ncg     rms          rms(c)
DAV:   1    -0.162641379612E+03   -0.16264E+03   -0.22069E+00  4504   0.159E+01    0.250E+00
DAV:   2    -0.162411011760E+03    0.23037E+00   -0.39510E-01  4792   0.739E+00    0.105E+00
DAV:   3    -0.162422858100E+03   -0.11846E-01   -0.78913E-02  5024   0.158E+00    0.697E-01
DAV:   4    -0.162426314385E+03   -0.34563E-02   -0.14077E-02  4912   0.141E+00    0.224E-01
DAV:   5    -0.162423435584E+03    0.28788E-02   -0.50820E-03  5040   0.908E-01    0.348E-02
DAV:   6    -0.162423515685E+03   -0.80101E-04   -0.60299E-04  4224   0.115E-01    0.345E-02
DAV:   7    -0.162423466054E+03    0.49632E-04   -0.12254E-04  5208   0.116E-01    0.134E-02
DAV:   8    -0.162423469882E+03   -0.38279E-05   -0.67127E-05  4552   0.504E-02    0.219E-02
DAV:   9    -0.162423464418E+03    0.54640E-05   -0.21795E-06  2232   0.228E-02    0.164E-02
DAV:  10    -0.162423461517E+03    0.29003E-05   -0.39796E-05  4576   0.461E-02    0.321E-03
DAV:  11    -0.162423462541E+03   -0.10237E-05   -0.42430E-06  2048   0.119E-02
   1 F= -.16242346E+03 E0= -.16242346E+03  d E =-.194041E-51

AlBr3, as DFT relaxed it:
C2/m; a 6.329, b 10.957, c 6.544, α 90.0, β 108.2, γ 90.0
Al 4g 0.500 0.333 0.000
Br 4i 0.219 0.000 0.233
Br 8j 0.249 0.177 0.770
Al has 6 Br at 2.50 Å.

The relaxation of AlBr3 on the coarser k-mesh, printed by the script:
step   energy/eV  volume/Å³  force/(eV/Å)  pressure/GPa  cycles
   1  -101.70436    227.678        0.0432        -0.844      10
   2  -101.72201    223.145        0.0426          -0.6      10
   3  -101.73638    215.376        0.0068        -0.054      10
   4  -101.73674    215.507        0.0036         0.015       8

VASP's OSZICAR for AlBr3, on the final 5×5×4 k-mesh:
       N       E                     dE             d eps       ncg     rms          rms(c)
DAV:   1    -0.101777571130E+03   -0.10178E+03   -0.12363E+00  2672   0.642E+00    0.168E+00
DAV:   2    -0.101739798156E+03    0.37773E-01   -0.97469E-02  3136   0.142E+00    0.131E+00
DAV:   3    -0.101738130816E+03    0.16673E-02   -0.43994E-02  3176   0.845E-01    0.860E-01
DAV:   4    -0.101738535481E+03   -0.40467E-03   -0.55895E-03  3176   0.369E-01    0.791E-02
DAV:   5    -0.101738261193E+03    0.27429E-03   -0.70641E-04  3088   0.144E-01    0.235E-02
DAV:   6    -0.101738294894E+03   -0.33702E-04   -0.11053E-04  3480   0.452E-02    0.676E-02
DAV:   7    -0.101738279887E+03    0.15008E-04   -0.77551E-06  2992   0.118E-02    0.319E-02
DAV:   8    -0.101738278153E+03    0.17337E-05   -0.66463E-07  2080   0.403E-03
   1 F= -.10173828E+03 E0= -.10173828E+03  d E =-.648085E-19
